# Searches of neighbouring compositions: Na5Zn3CuSi3Se3Cl18

DFT here is VASP in r²SCAN+rVV10. “The potential” is a learned interatomic potential.

Na2ZnSiSeCl6, as DFT relaxed it:
P1; a 6.548, b 11.799, c 15.721, α 81.3, β 83.2, γ 89.8
Na 0.089 0.981 0.786
Na 0.235 0.691 0.211
Na 0.350 0.922 0.007
Na 0.850 0.638 0.992
Na 0.795 0.465 0.775
Na 0.350 0.199 0.211
Na 0.358 0.426 0.991
Na 0.837 0.146 0.000
Zn 0.281 0.670 0.826
Zn 0.685 0.867 0.172
Zn 0.510 0.142 0.833
Zn 0.928 0.374 0.168
Si 0.073 0.764 0.629
Si 0.618 0.663 0.364
Si 0.321 0.285 0.648
Si 0.878 0.173 0.365
Se 0.369 0.760 0.681
Se 0.503 0.833 0.315
Se 0.490 0.127 0.684
Se 0.019 0.342 0.313
Cl 0.545 0.042 0.118
Cl 0.085 0.506 0.874
Cl 0.427 0.429 0.690
Cl 0.015 0.043 0.306
Cl 0.507 0.616 0.490
Cl 0.944 0.605 0.622
Cl 0.562 0.745 0.086
Cl 0.581 0.605 0.879
Cl 0.934 0.652 0.360
Cl 0.096 0.849 0.506
Cl 0.029 0.877 0.140
Cl 0.135 0.796 0.912
Cl 0.608 0.377 0.126
Cl 0.699 0.991 0.887
Cl 0.850 0.846 0.702
Cl 0.530 0.537 0.297
Cl 0.567 0.157 0.356
Cl 0.013 0.272 0.699
Cl 0.095 0.546 0.110
Cl 0.189 0.104 0.908
Cl 0.901 0.135 0.494
Cl 0.325 0.325 0.518
Cl 0.625 0.292 0.892
Cl 0.104 0.251 0.084
Na has 5 or 6 Se/Cl at 2.66–3.26 Å; Zn has 4 Se/Cl at 2.25–2.40 Å; Si has 4 Se/Cl at 2.03–2.20 Å.

The relaxation of Na2ZnSiSeCl6 on the coarser k-mesh, printed by the script:
step   energy/eV  volume/Å³  force/(eV/Å)  pressure/GPa  cycles
   1  -356.92777    1200.17        0.2068         0.167      11
   2  -356.92083   1176.317        0.2164         0.425      12
   3  -356.95374   1191.835        0.0162         0.056      12

VASP's OSZICAR for Na2ZnSiSeCl6, on the final 4×2×2 k-mesh:
       N       E                     dE             d eps       ncg     rms          rms(c)
DAV:   1    -0.357146019440E+03   -0.35715E+03   -0.81020E+00  7104   0.161E+01    0.497E+00
DAV:   2    -0.357038996786E+03    0.10702E+00   -0.11365E+00  8440   0.150E+01    0.358E+00
DAV:   3    -0.357039672963E+03   -0.67618E-03   -0.12609E-01  8688   0.349E+00    0.124E+00
DAV:   4    -0.357040096453E+03   -0.42349E-03   -0.27267E-02  8888   0.109E+00    0.228E-01
DAV:   5    -0.357039221751E+03    0.87470E-03   -0.45554E-03  8320   0.491E-01    0.142E-01
DAV:   6    -0.357038763603E+03    0.45815E-03   -0.10782E-03  8456   0.237E-01    0.470E-02
DAV:   7    -0.357038632977E+03    0.13063E-03   -0.16191E-04  7280   0.144E-01    0.250E-02
DAV:   8    -0.357038577423E+03    0.55554E-04   -0.19071E-05  4768   0.525E-02    0.124E-02
DAV:   9    -0.357038539071E+03    0.38352E-04   -0.66778E-05  5832   0.421E-02    0.697E-03
DAV:  10    -0.357038544517E+03   -0.54458E-05   -0.39846E-05  4608   0.281E-02
   1 F= -.35703854E+03 E0= -.35703854E+03  d E =-.862053E-28

NaZnCuSiSeCl6, as DFT relaxed it:
P-1; a 7.060, b 7.278, c 11.335, α 73.7, β 88.1, γ 87.3
Na 2i 0.541 0.786 0.899
Zn 2i 0.731 0.782 0.191
Si 2i 0.965 0.629 0.683
Cu 2i 0.291 0.753 0.197
Se 2i 0.990 0.318 0.692
Cl 2i 0.498 0.904 0.297
Cl 2i 0.725 0.739 0.591
Cl 2i 0.191 0.778 0.597
Cl 2i 0.460 0.439 0.860
Cl 2i 0.943 0.681 0.854
Cl 2i 0.246 0.979 0.992
Na has 6 Cl at 2.69–2.97 Å; Zn has 4 Se/Cl at 2.29–2.38 Å; Si has 4 Se/Cl at 2.03–2.24 Å; Cu has 4 Se/Cl at 2.31–2.46 Å.

The relaxation of NaZnCuSiSeCl6 on the coarser k-mesh, printed by the script:
step   energy/eV  volume/Å³  force/(eV/Å)  pressure/GPa  cycles
   1  -187.08422    566.436        0.3416        -0.028      11
   2  -187.08964    555.175        0.3432         0.274      13
   3  -187.12381    557.155        0.0477         0.064      12
   4  -187.12487    558.364        0.0377         0.036      14

VASP's OSZICAR for NaZnCuSiSeCl6, on the final 4×4×2 k-mesh:
       N       E                     dE             d eps       ncg     rms          rms(c)
DAV:   1    -0.187310724119E+03   -0.18731E+03   -0.54974E+00  7288   0.240E+01    0.499E+00
DAV:   2    -0.187148929240E+03    0.16179E+00   -0.18535E+00  6968   0.221E+01    0.320E+00
DAV:   3    -0.187132316146E+03    0.16613E-01   -0.31256E-01  6984   0.483E+00    0.174E+00
DAV:   4    -0.187133869056E+03   -0.15529E-02   -0.54736E-02  7920   0.232E+00    0.383E-01
DAV:   5    -0.187133539034E+03    0.33002E-03   -0.97002E-03  8144   0.108E+00    0.149E-01
DAV:   6    -0.187133286587E+03    0.25245E-03   -0.88722E-04  8328   0.194E-01    0.108E-01
DAV:   7    -0.187133142062E+03    0.14453E-03   -0.41205E-04  7880   0.104E-01    0.390E-02
DAV:   8    -0.187133099900E+03    0.42162E-04   -0.54062E-05  5560   0.657E-02    0.183E-02
DAV:   9    -0.187133084659E+03    0.15240E-04   -0.30217E-05  5512   0.421E-02    0.105E-02
DAV:  10    -0.187133083971E+03    0.68860E-06   -0.21379E-05  4760   0.302E-02
   1 F= -.18713308E+03 E0= -.18713308E+03  d E =-.340391E-16

ZnCu2SiSeCl6, as DFT relaxed it:
P1; a 6.492, b 6.496, c 6.755, α 90.6, β 93.3, γ 117.7
Zn 0.259 0.225 0.429
Si 0.601 0.649 0.818
Cu 0.007 0.628 0.504
Cu 0.432 0.838 0.388
Se 0.602 0.609 0.483
Cl 0.298 0.012 0.178
Cl 0.273 0.496 0.911
Cl 0.773 0.494 0.958
Cl 0.762 0.988 0.906
Cl 0.933 0.276 0.402
Cl 0.239 0.964 0.668
Zn has 4 Se/Cl at 2.27–2.46 Å; Si has 4 Se/Cl at 2.01–2.28 Å; Cu has 2 or 3 Se/Cl at 2.20–2.57 Å.

The relaxation of ZnCu2SiSeCl6 on the coarser k-mesh, printed by the script:
step  energy/eV  volume/Å³  force/(eV/Å)  pressure/GPa  cycles
   1  -97.78926    257.923        0.3326        -0.227       9
   2  -97.79685     252.79          0.34         0.068      14
   3  -97.82851    252.543        0.2639         0.084      13
   4  -97.83528     252.04        0.0726         0.036      12
   5  -97.83532    251.322        0.0715         0.044      13
   6  -97.83779    251.553        0.0129         0.046      14

VASP's OSZICAR for ZnCu2SiSeCl6, on the final 4×4×4 k-mesh:
       N       E                     dE             d eps       ncg     rms          rms(c)
DAV:   1    -0.979268529529E+02   -0.97927E+02   -0.25804E+00  6688   0.152E+01    0.364E+00
DAV:   2    -0.978520154197E+02    0.74838E-01   -0.97128E-01  6016   0.183E+01    0.249E+00
DAV:   3    -0.978371571649E+02    0.14858E-01   -0.17993E-01  6928   0.512E+00    0.119E+00
DAV:   4    -0.978387139186E+02   -0.15568E-02   -0.18223E-02  7336   0.214E+00    0.271E-01
DAV:   5    -0.978386224973E+02    0.91421E-04   -0.34189E-03  7712   0.100E+00    0.860E-02
DAV:   6    -0.978385972387E+02    0.25259E-04   -0.33823E-04  7064   0.124E-01    0.439E-02
DAV:   7    -0.978386044198E+02   -0.71811E-05   -0.92680E-05  6856   0.495E-02    0.155E-02
DAV:   8    -0.978386041617E+02    0.25808E-06   -0.43876E-06  3760   0.355E-02
   1 F= -.97838604E+02 E0= -.97838604E+02  d E =-.217295E-11

SiCl4, as DFT relaxed it:
C2/c; a 11.209, b 5.286, c 10.397, α 90.0, β 117.5, γ 90.0
Si 4e 0.000 0.725 0.250
Cl 8f 0.882 0.944 0.303
Cl 8f 0.883 0.495 0.579
Si has 4 Cl at 2.02 Å.

The relaxation of SiCl4 on the coarser k-mesh, printed by the script:
step  energy/eV  volume/Å³  force/(eV/Å)  pressure/GPa  cycles
   1  -77.90845    344.427        0.0188        -0.556       8
   2  -77.93538    337.584        0.0196        -0.538       9
   3  -78.00098    321.209        0.0409        -0.461      10
   4  -78.05788    306.319         0.069        -0.319      10
   5  -78.10686    290.804        0.0832        -0.097       9
   6  -78.13405     273.08        0.0755         0.259      10
   7  -78.13462    273.052        0.0202         0.097      10
   8  -78.13466    273.439        0.0263        -0.014      11
   9  -78.13489    273.161        0.0028         0.073      10

VASP's OSZICAR for SiCl4, on the final 5×4×3 k-mesh:
       N       E                     dE             d eps       ncg     rms          rms(c)
DAV:   1    -0.781464519822E+02   -0.78146E+02   -0.17201E+00  3026   0.783E+00    0.345E+00
DAV:   2    -0.781355117238E+02    0.10940E-01   -0.47013E-02  3372   0.991E-01    0.231E+00
DAV:   3    -0.781351796598E+02    0.33206E-03   -0.21766E-02  3401   0.594E-01    0.138E-01
DAV:   4    -0.781348880619E+02    0.29160E-03   -0.15540E-03  3540   0.199E-01    0.882E-02
DAV:   5    -0.781348881741E+02   -0.11216E-06   -0.23129E-04  3598   0.621E-02    0.533E-02
DAV:   6    -0.781348991376E+02   -0.10964E-04   -0.33751E-05  3540   0.268E-02    0.187E-02
DAV:   7    -0.781349007563E+02   -0.16186E-05   -0.47519E-06  2629   0.126E-02
   1 F= -.78134901E+02 E0= -.78134901E+02  d E =-.110779E-16

ZnCl2, as DFT relaxed it:
P42/nmc (origin choice 1); a 3.663, b 3.663, c 10.536, α 90.0, β 90.0, γ 90.0
Zn 2a 0.000 0.000 0.000
Cl 4d 0.500 0.000 0.128
Zn has 4 Cl at 2.27 Å.

The relaxation of ZnCl2 on the coarser k-mesh, printed by the script:
step  energy/eV  volume/Å³  force/(eV/Å)  pressure/GPa  cycles
   1  -48.35857    150.616        0.0357        -0.598       9
   2  -48.37266    147.613        0.0386         -0.41      13
   3  -48.38583    142.711         0.022        -0.023      13
   4  -48.38679    141.371        0.0002         0.106      14

VASP's OSZICAR for ZnCl2, on the final 6×6×2 k-mesh:
       N       E                     dE             d eps       ncg     rms          rms(c)
DAV:   1    -0.484378448640E+02   -0.48438E+02   -0.14926E+00  2504   0.308E+01    0.184E+00
DAV:   2    -0.483857777000E+02    0.52067E-01   -0.41390E-01  2368   0.271E+01    0.923E-01
DAV:   3    -0.483883953766E+02   -0.26177E-02   -0.15699E-02  2688   0.395E+00    0.541E-01
DAV:   4    -0.483883272028E+02    0.68174E-04   -0.43049E-03  3048   0.114E+00    0.717E-02
DAV:   5    -0.483882660346E+02    0.61168E-04   -0.63533E-04  2784   0.662E-01    0.386E-02
DAV:   6    -0.483882623268E+02    0.37078E-05   -0.90347E-05  2760   0.716E-02    0.247E-02
DAV:   7    -0.483882792428E+02   -0.16916E-04   -0.72175E-06  2104   0.200E-02    0.130E-02
DAV:   8    -0.483882731375E+02    0.61053E-05   -0.10167E-06  1336   0.499E-02    0.318E-03
DAV:   9    -0.483882734800E+02   -0.34249E-06   -0.10047E-06  1272   0.117E-02
   1 F= -.48388273E+02 E0= -.48388273E+02  d E =-.944917E-23

The lowest states of the two searches for Na2ZnSiSeCl6, in the potential:
group  atoms  Å³/atom  meV/atom
P1        44    27.28       0.0
P1        44    27.25       1.5
Cc        22    26.57       3.2
Pc        22    26.57       3.6
P1        44    27.66       3.8
P1        44    27.80       4.6
P1        22    25.77       4.7
P1        44    27.26       4.8
Cc        22    25.58       7.5
P1        22    25.94       7.9
Pc        22    26.21       8.2
P1        22    26.16       9.3

The lowest of them:
P1; a 6.582, b 11.745, c 15.810, α 81.4, β 83.3, γ 89.8
Na 0.084 0.983 0.786
Na 0.234 0.688 0.212
Na 0.350 0.922 0.008
Na 0.851 0.643 0.991
Na 0.798 0.467 0.776
Na 0.351 0.196 0.210
Na 0.357 0.425 0.992
Na 0.837 0.148 0.000
Zn 0.285 0.671 0.826
Zn 0.687 0.867 0.173
Zn 0.507 0.142 0.832
Zn 0.926 0.373 0.168
Si 0.075 0.764 0.629
Si 0.618 0.663 0.364
Si 0.320 0.285 0.647
Si 0.878 0.173 0.365
Se 0.369 0.761 0.680
Se 0.501 0.832 0.315
Se 0.483 0.125 0.684
Se 0.022 0.340 0.312
Cl 0.550 0.042 0.118
Cl 0.087 0.507 0.874
Cl 0.428 0.429 0.688
Cl 0.013 0.041 0.309
Cl 0.511 0.616 0.490
Cl 0.946 0.606 0.623
Cl 0.560 0.744 0.088
Cl 0.582 0.605 0.879
Cl 0.931 0.652 0.359
Cl 0.099 0.848 0.507
Cl 0.029 0.875 0.141
Cl 0.138 0.799 0.910
Cl 0.607 0.375 0.127
Cl 0.697 0.991 0.887
Cl 0.853 0.847 0.700
Cl 0.529 0.535 0.300
Cl 0.570 0.159 0.355
Cl 0.014 0.273 0.697
Cl 0.090 0.546 0.109
Cl 0.189 0.105 0.908
Cl 0.897 0.137 0.493
Cl 0.325 0.322 0.518
Cl 0.625 0.293 0.890
Cl 0.104 0.250 0.085
Na has 5 or 6 Se/Cl at 2.67–3.25 Å; Zn has 4 Se/Cl at 2.25–2.41 Å; Si has 4 Se/Cl at 2.02–2.19 Å.

The lowest states of the two searches for NaZnCuSiSeCl6, in the potential:
group  atoms  Å³/atom  meV/atom
P-1       22    25.75       0.0
P-1       22    25.90       0.5
P-1       22    25.76       0.5
P1        11    24.90       5.4
P1        11    24.89       5.4
P1        11    24.92       5.4
P1        11    24.93       5.4
P1        22    26.09       5.5
P1        22    24.90       5.5
P1        22    24.97       5.6
P1        22    24.87       5.7
P1        44    26.28       5.9

The lowest of them:
P-1; a 7.085, b 7.370, c 11.323, α 73.6, β 88.7, γ 87.1
Na 2i 0.537 0.784 0.897
Zn 2i 0.728 0.779 0.192
Si 2i 0.969 0.632 0.683
Cu 2i 0.285 0.754 0.198
Se 2i 0.993 0.328 0.689
Cl 2i 0.500 0.905 0.296
Cl 2i 0.730 0.747 0.591
Cl 2i 0.193 0.777 0.600
Cl 2i 0.461 0.437 0.860
Cl 2i 0.947 0.678 0.854
Cl 2i 0.246 0.987 0.990
Na has 6 Cl at 2.69–3.03 Å; Zn has 4 Se/Cl at 2.29–2.39 Å; Si has 4 Se/Cl at 2.02–2.22 Å; Cu has 4 Se/Cl at 2.34–2.50 Å.

The lowest states of the two searches for ZnCu2SiSeCl6, in the potential:
group  atoms  Å³/atom  meV/atom
P1        11    23.45       0.0
Pc        22    22.31       1.0
P1        22    26.80       3.4
P1        22    24.23       3.9
P1        22    24.59       5.2
P1        44    24.84       5.3
P1        44    24.93       5.4
P1        22    26.22       5.5
P1        22    26.89       5.7
P1        44    24.64       5.9
P1        44    25.10       6.4
P1        44    24.83       6.5

The lowest of them:
P1; a 6.482, b 6.581, c 6.844, α 94.3, β 90.3, γ 117.5
Zn 0.784 0.746 0.566
Si 0.348 0.400 0.180
Cu 0.382 0.008 0.493
Cu 0.152 0.544 0.625
Se 0.400 0.405 0.507
Cl 0.979 0.694 0.819
Cl 0.501 0.722 0.090
Cl 0.496 0.225 0.037
Cl 0.007 0.244 0.101
Cl 0.727 0.063 0.607
Cl 0.044 0.771 0.332
Zn has 4 Se/Cl at 2.28–2.47 Å; Si has 4 Se/Cl at 2.01–2.26 Å; Cu has 2 or 3 Se/Cl at 2.20–2.55 Å.
